# A search for the whole electrode reaction for F3-1: Th4Sc2Pd2O13

Its self-consistent runs, the preliminary ones and those for corrections included. Energies and band edges depend on the cutoff and k-points, and different programs and functionals share no zero
| Program | Functional | Cutoff (eV) | Cell | Å³/atom | k-points | Energy (eV) | Pressure (GPa) | Largest force (eV/Å) |
| --- | --- | --- | --- | --- | --- | --- | --- | --- |
| VASP | r2scan+rvv10 (spin) | 500 | Pd2O2 | 12.539 | 18 | −56.13627 |  | 0.0000 |
| VASP | r2scan+rvv10 | 600 | Pd2O2 | 12.369 | 24 | −56.15381 | 0.167 | 0.0000 |
| VASP | r2scan+rvv10 (spin) | 500 | Pd2O2 | 12.369 | 40 | −56.13822 |  | 0.0000 |
| VASP | r2scan+rvv10 | 500 | Pd2O2 | 12.369 | 40 | −56.13822 |  | 0.0000 |
| VASP | r2scan+rvv10 (spin) | 500 | Pd4O4 | 12.369 | 20 | −112.27782 |  | 0.0000 |
| VASP | r2scan+rvv10 | 600 | Pd2O2 | 12.369 | 216 | −56.14972 | 0.126 | 0.0000 |
| VASP | r2scan+rvv10 (spin) | 500 | Sc16O24 | 11.878 | 4 | −512.31870 |  | 0.0277 |
| VASP | r2scan+rvv10 | 600 | Sc16O24 | 11.799 | 3 | −512.43558 | 0.030 | 0.0024 |
| VASP | r2scan+rvv10 | 600 | Sc16O24 | 11.799 | 8 | −512.43739 | 0.024 | 0.0014 |
| VASP | r2scan+rvv10 (spin) | 500 | Th1O2 | 14.642 | 10 | −97.56986 |  | 0.0000 |
| VASP | r2scan+rvv10 | 600 | Th1O2 | 14.566 | 8 | −97.57000 | 0.072 | 0.0000 |
| VASP | r2scan+rvv10 | 600 | Th1O2 | 14.566 | 22 | −97.57021 | 0.070 | 0.0000 |
| VASP | r2scan+rvv10 (spin) | 500 | Li2O1 | 7.961 | 16 | −19.90133 |  | 0.0000 |
| VASP | r2scan+rvv10 | 600 | Li2O1 | 7.968 | 10 | −19.90801 | 0.002 | 0.0000 |
| VASP | r2scan+rvv10 | 600 | Li2O1 | 7.968 | 35 | −19.90823 | 0.003 | 0.0000 |
| VASP | r2scan+rvv10 (spin) | 500 | Th4Pd12 | 18.466 | 6 | −560.78321 |  | 0.0310 |
| VASP | r2scan+rvv10 | 600 | Th4Pd12 | 18.332 | 8 | −561.08715 | −0.049 | 0.0006 |
| VASP | r2scan+rvv10 (spin) | 500 | Th4Pd12 | 18.332 | 21 | −560.94409 |  | 0.0056 |
| VASP | r2scan+rvv10 | 500 | Th4Pd12 | 18.332 | 21 | −560.94409 |  | 0.0058 |
| VASP | r2scan+rvv10 | 600 | Th4Pd12 | 18.332 | 24 | −561.08616 | −0.065 | 0.0039 |
| VASP | r2scan+rvv10 (spin) | 500 | Li2Sc2O4 | 10.102 | 12 | −84.72837 |  | 0.0170 |
| VASP | r2scan+rvv10 | 600 | Li2Sc2O4 | 10.015 | 9 | −84.75000 | 0.022 | 0.0068 |
| VASP | r2scan+rvv10 | 600 | Li2Sc2O4 | 10.015 | 30 | −84.75092 | 0.020 | 0.0077 |
